# Excerpts of the DFT runs: MgHg2B12O21

Calculated with VASP (r²SCAN+rVV10).

The nominal charges in MgHg2B12O21 are Mg +2, Hg +2, B +3 and O -2.

VASP, the last line of OSZICAR for every state that had DFT:
polymorph F2, state F2-1, 36 atoms: 1 F= -.39501265E+03 E0= -.39501265E+03  d E =-.639867E-54
    E0 / atoms = -395.01265 / 36 = -10.97257 eV
polymorph F1, state F1-1, 36 atoms: 1 F= -.39496244E+03 E0= -.39496244E+03  d E =-.353778E-56
    E0 / atoms = -394.96244 / 36 = -10.97118 eV
polymorph F3, state F3-1, 36 atoms: 1 F= -.39488032E+03 E0= -.39488032E+03  d E =-.248101E-31
    E0 / atoms = -394.88032 / 36 = -10.96890 eV
polymorph S8, state S8, 36 atoms: 1 F= -.39469202E+03 E0= -.39469202E+03  d E =-.818325E-32
    E0 / atoms = -394.69202 / 36 = -10.96367 eV
polymorph S7, state S7, 36 atoms: 1 F= -.39468843E+03 E0= -.39468843E+03  d E =-.250727E-50
    E0 / atoms = -394.68843 / 36 = -10.96357 eV
polymorph S9, state S9, 36 atoms: 1 F= -.39467640E+03 E0= -.39467640E+03  d E =-.661491E-32
    E0 / atoms = -394.67640 / 36 = -10.96323 eV
polymorph S4, state S4, 36 atoms: 1 F= -.39466534E+03 E0= -.39466534E+03  d E =-.383862E-18
    E0 / atoms = -394.66534 / 36 = -10.96293 eV
polymorph S6, state S6, 36 atoms: 1 F= -.39463963E+03 E0= -.39463963E+03  d E =-.338935E-41
    E0 / atoms = -394.63963 / 36 = -10.96221 eV
polymorph F1, state F1-SQS, 36 atoms: 1 F= -.39450742E+03 E0= -.39450742E+03  d E =-.202357E-26
    E0 / atoms = -394.50742 / 36 = -10.95854 eV

VASP's OSZICAR for state F1-1:
       N       E                     dE             d eps       ncg     rms          rms(c)
DAV:   1    -0.395001599589E+03   -0.39500E+03   -0.60455E+00  6544   0.169E+01    0.232E+00
DAV:   2    -0.394961250754E+03    0.40349E-01   -0.31077E-01  8016   0.399E+00    0.135E+00
DAV:   3    -0.394962356624E+03   -0.11059E-02   -0.79462E-02  8408   0.158E+00    0.540E-01
DAV:   4    -0.394962268609E+03    0.88015E-04   -0.96658E-03  8376   0.755E-01    0.253E-01
DAV:   5    -0.394962414907E+03   -0.14630E-03   -0.11572E-03  7584   0.196E-01    0.599E-02
DAV:   6    -0.394962433627E+03   -0.18720E-04   -0.23005E-04  8400   0.819E-02    0.316E-02
DAV:   7    -0.394962442438E+03   -0.88105E-05   -0.24943E-05  4920   0.428E-02
   1 F= -.39496244E+03 E0= -.39496244E+03  d E =-.353778E-56

VASP's OUTCAR for state F1-1, positions and forces, with the atoms in the order B B B B B B B B B B B B O O O O O O O O O O O O O O O O O O O O O Mg Hg Hg:
 POSITION                                       TOTAL-FORCE (eV/Angst)
 -----------------------------------------------------------------------------------
      0.18096      7.65612      0.80776        -0.003532      0.002998      0.002575
      2.93928      3.25442      5.46430        -0.000993     -0.002411      0.001428
      2.99353     -1.06776      2.35346        -0.000903     -0.001797      0.007191
     -1.46983      5.32766      5.25759         0.002568     -0.001932     -0.002169
     -0.72641      5.37842      0.13814        -0.011786      0.005340     -0.006429
      0.08442      1.35776      1.73109         0.000535      0.002368      0.001762
      2.65212      0.14841      7.02581        -0.003610     -0.002516      0.004186
      4.18164      3.27539      1.05032        -0.004605     -0.000830     -0.003683
      4.46087     -0.74564      4.31213         0.002638     -0.001444     -0.000719
      0.39832      5.32102      3.45513        -0.003140     -0.004140      0.001120
      2.32987      4.67191      2.24189        -0.003817     -0.000674      0.003710
      0.64906     -0.58411      5.71963         0.001388     -0.003802     -0.004092
      3.79031      4.20161      6.05150         0.002340      0.004113     -0.000440
      2.56454     -0.07321      1.31693        -0.000565     -0.000917      0.000266
      0.90284      1.55978      2.76329        -0.000805     -0.001758     -0.001942
      1.61217      3.33794      5.90647        -0.001109     -0.008555     -0.004254
     -0.33656      0.04747      4.98009         0.003655     -0.001702      0.000647
      1.33143      4.36857      3.13175         0.001796      0.001959     -0.002251
      1.66646      0.23706      6.10642        -0.010480      0.000386     -0.003573
      2.96045      3.55380      1.77121         0.003142      0.000788      0.003826
      0.10561      6.44231      0.21017         0.012777      0.001742     -0.007388
      0.29781      0.40451      0.74859        -0.004870      0.002779      0.004867
      2.59237      5.94618      1.87331        -0.003400      0.000268      0.004994
      0.58452     -1.89554      6.02941        -0.014523      0.016905      0.001086
      4.28676     -2.02466      4.70510         0.003917     -0.004408     -0.004834
      1.76610     -1.49070      3.06137         0.001316      0.003384     -0.006778
     -0.58428      4.33377      0.99090        -0.000937     -0.014979      0.011127
      2.96813     -1.01437      7.72454         0.023232     -0.000219     -0.001597
      3.35529      1.28178      7.28859         0.007307      0.009998      0.002625
      4.60418      2.02745      1.60962         0.003001     -0.000156     -0.000184
      3.78328     -0.19085      3.27697        -0.001289     -0.004291     -0.000409
     -0.66872      4.82862      4.14294        -0.004309      0.002095     -0.006859
      3.37361      2.39011      4.53097         0.005880     -0.001613     -0.000971
      2.87857      1.63123      2.76369         0.000352      0.001918      0.004396
      2.76380     -2.99449      6.94901         0.000659     -0.001563      0.000176
     -0.04752      2.51395      4.57947        -0.001829      0.002667      0.002590
 -----------------------------------------------------------------------------------
    total drift:                               -0.002741     -0.000453     -0.003662
